# Excerpts of the magnetic runs: Li2Cr2AsBr5 (part 3 of 4)

These runs are our DFT code's, and start from VASP's structure. Unless another functional is named they are based on r²SCAN, with a Hubbard U where the polymorph has one.

The nominal charges in Li2Cr2AsBr5 are Li +1, Cr +3, As -3 and Br -1.

The routes to the ground state at that U, polymorph S11. Each is named for its start, which the run is free to leave. The fillings tried have the nominal charge's count of electrons, or one within an electron of it. Where none of them beat the state that the search began with, an element's lowest filling is that state's
route                          E (eV)         gap (eV)  moments (μB)
lowest of all                  -156077.36023  0.186     Cr |m| 3.55 to 3.73 As -0.12,-0.12,-0.14,-0.08,-0.08,-0.13
each element's lowest filling  -156077.15604  0.116     Cr |m| 3.55 to 3.73 As -0.13,-0.13,-0.13,-0.31,-0.32,-0.12
Our code's search              -156077.36023  0.186     Cr |m| 3.55 to 3.73 As -0.12,-0.12,-0.14,-0.08,-0.08,-0.13
U-ramping                      -156077.15646  0.122     Cr |m| 3.55 to 3.73 As -0.13,-0.13,-0.13,-0.31,-0.32,-0.12

Unlike fillings after relaxation of the cell and atoms in r²SCAN+U+D4, polymorph S11. The spin orders are calculated on filling 1
state      atoms  volume (Å³ an atom)  space group  E (eV)         gap (eV)  moments (μB)
filling 1  60     24.539               P2_1/m       -156084.73278  0.53      Cr |m| 3.63 to 3.82 As -0.15,-0.15,-0.15,-0.15,-0.15,-0.15
filling 2  60     24.491               P1           -156075.90397  0.534     Cr |m| 1.74 to 3.90 As -0.13,-0.15,-0.15,-0.15,-0.15,-0.09

The same in HSE06+D4, polymorph S11
state      E (eV)         gap (eV)  moments (μB)
filling 1  -155752.8739   0.878     Cr |m| 3.58 to 3.69
filling 2  -155743.60118  0.962     Cr |m| 1.80 to 3.75

The primitive cell to which the supercells and wavevectors below refer, and its spins, polymorph S11
a =   8.4308   0.0684  -0.1126  (Å; length 8.432)
b =   3.5121   9.9790   0.3961  (Å; length 10.586)
c =   3.2362   4.7967  17.7201  (Å; length 18.641)
element  fractional position   moment (μB)
Cr       0.0524 0.7352 0.2553  +3.63
Cr       0.2508 0.4765 0.9723  +3.83
Cr       0.6552 0.5459 0.7397  +3.63
Cr       0.4568 0.8046 0.0226  +3.83
Cr       0.3858 0.4019 0.2553  +3.63
Cr       0.5841 0.1432 0.9723  +3.83
Cr       0.9885 0.2126 0.7397  +3.63
Cr       0.7901 0.4713 0.0226  +3.83
Cr       0.7191 0.0685 0.2553  +3.63
Cr       0.9175 0.8098 0.9723  +3.83
Cr       0.3218 0.8792 0.7397  +3.63
Cr       0.1235 0.1379 0.0226  +3.83

Collinear spin orders in r²SCAN+U, polymorph S11: the lowest 14 of 33, each against parallel spins in its own supercell (rows of the matrix on the primitive cell)
supercell    spins                     above parallel (meV a primitive cell)  gap (eV)
110/020/001  ddudddudduuuduuuduuuddud  0.767                                  0.66
100/010/001  uuduuuduuudu              12.152                                 0.53
101/011/002  uuudduduuduuddduududuudd  24.644                                 0.66
100/010/001  udududududud              25.780                                 0.53
101/011/002  dduuddudduddududuuduuduu  168.745                                0.34
100/010/001  uudduudduudd              295.039                                0.49
100/010/001  uuuduuuduuud              302.053                                0.49
100/010/001  udduudduuddu              308.302                                0.52
101/011/002  duudduuuuduuuududddduudu  326.370                                0.23
101/011/002  dudududdudddududdduuduuu  371.458                                0.38
101/011/002  dddduddududuuduuuuududdd  446.627                                0.20
100/010/001  uuuuudduduud              475.157                                0.06
101/010/002  dddddddududuuuuuuuddudud  482.182                                0.43
100/010/001  uudddududduu              482.665                                0.07

The order that is called the lowest from here on, polymorph S11
uuuuuuuuuuuu in 100/010/001

Heisenberg fit, E = −Σ J s·s′ over pairs of unit spins within 9.5 Å, polymorph S11: 33 orders, rms energy 502.144 meV, rms miss of an order that is left out 59.993 meV
pair   distance (Å)  pairs a cell  J (meV)         error (meV)
Cr–Cr  3.69–3.69     12            24.861          1.327
Cr–Cr  3.86–3.86     6             -3.808          2.463
Cr–Cr  4.77–4.77     6             25.997          2.388
Cr–Cr  5.07–5.08     12            -0.205          1.423
Cr–Cr  5.32–5.32     6             1.565           1.868
Cr–Cr  6.47–6.49     18            0.458           1.044
Cr–Cr  6.85–6.86     12            not determined
Cr–Cr  7.07–7.07     6             not determined
Cr–Cr  7.27–7.29     12            not determined
Cr–Cr  7.38–7.38     12            not determined
Cr–Cr  7.53–7.58     18            not determined
Cr–Cr  8.38–8.44     36            not determined
Cr–Cr  8.61–8.62     12            not determined
Cr–Cr  8.91–8.91     6             not determined
Cr–Cr  9.09–9.11     12            not determined
Cr–Cr  9.23–9.24     6             not determined

Our DFT code, HSE06, polymorph S11, the lowest order, run in supercell 110/020/001
Crystal: 120 atoms, lattice volume = 2944.715 Å³
Magnetization: 96.0000 μB (552.0000 up, 456.0000 down)
Absolute magnetization: 104.1524 μB (∫|ρ↑−ρ↓|, with the PAW one-centre terms)
E sigma→0 (E₀):  -311477.199837 eV

Our DFT code, HSE06, polymorph S11, a rival (ddudddudduuuduuuduuuddud in 110/020/001), run in supercell 110/020/001
Crystal: 120 atoms, lattice volume = 2944.715 Å³
Magnetization: 0.0000 μB (504.0000 up, 504.0000 down)
Absolute magnetization: 104.0081 μB (∫|ρ↑−ρ↓|, with the PAW one-centre terms)
E sigma→0 (E₀):  -311477.362676 eV


Classical Monte Carlo on the fitted couplings, without anisotropy, polymorph S11. Those that aren't determined keep the damped fit's own values. The order parameter m is the root of the spins' share in their strongest wavevector, and the other columns are the largest cell's. χ is from the net moment's mean square with nothing subtracted, so in a cell with a net moment it grows with the cell
T (K)  m, 384 spins  m, 1728 spins  m, 3840 spins  C (k_B a spin)  χ (μB/T a spin)  net moment / saturation  wavevector
18.6   0.799         0.753          0.804          0.95            0.121            0.012                    0.5 0.5 0.5
22.9   0.715         0.678          0.564          1.09            0.118            0.014                    0.5 0.5 0.25
30.4   0.859         0.674          0.645          0.93            0.121            0.016                    0.5 0.5 0.25
40.4   0.760         0.674          0.615          1.04            0.0977           0.017                    0.5 0.5 0.25
50     0.708         0.581          0.597          1.04            0.116            0.020                    0.5 0.5 0.25
66.3   0.679         0.571          0.513          1.10            0.0943           0.021                    0.5 0.5 0.5
82     0.601         0.560          0.484          1.38            0.108            0.025                    0.5 0.5 0.5
109    0.550         0.452          0.419          0.97            0.078            0.025                    0.5 0.5 0.25
144    0.490         0.397          0.347          0.92            0.0563           0.024                    0.5 0.5 0.25
178    0.430         0.347          0.249          1.15            0.0495           0.025                    0.5 0.5 0.25
237    0.337         0.202          0.143          0.83            0.04             0.026                    0.5 0.5 0.25
300    0.301         0.164          0.117          0.70            0.0294           0.025                    0.5 0.5 0.25

Peaks in that Monte Carlo, polymorph S11
spins  peak of m's variance (K)  maximum of smoothed C (K)  its height (k_B a spin)
384    13.4                      32.7                       1.13
1728   65.15                     40.4                       1.21
3840   60.93                     88                         1.24
peak of m's variance for 8 sets of couplings drawn from the fit's errors, each cooled through half as many temperatures, 384 spins (K): 133.8, 99.79, 23.81, 82.54, 96.49, 49.01, 47.95, 60.77
their standard deviation (K): 35.49
m at the lowest temperature (2 K), from the smallest cell to the largest: 0.786, 0.877, 0.904
the largest cell's strongest wavevector at the 32 temperatures below the peak: 0.5 0.5 0.5 at 15; 0.5 0.5 0.25 at 14; 0.5 0.5 0 at 3
its highest m there: 0.918
m stays large well above the peak of its variance, so that peak may lie below the temperature at which the order is lost
changes of that wavevector where m > 0.7: 18.55–32.66 K, [0.5, 0.5, 0.5] to [0.5, 0.5, 0.25]

The lowest order after its own relaxation in r²SCAN+U+D4, polymorph S11
state         atoms  volume (Å³ an atom)  space group  E (eV)         gap (eV)  moments (μB)
lowest order  60     24.539               P2_1/m       -156084.73278  0.53      Cr |m| 3.63 to 3.82 As -0.15,-0.15,-0.15,-0.15,-0.15,-0.15


Our DFT code, the lowest of the runs with spin–orbit coupling, polymorph S11. Fully relativistic potentials give this energy a zero of its own.
  R²SCAN+U gives a shell that isn't half full too little orbital moment, in an f shell by several times, so its orbital and total
  moments here are unreliable
Magnetization: |M| = 48.0023 μB,  M = (+46.7705, +10.4199, +2.8573) μB
E sigma→0 (E₀):  -155946.254984 eV
--- Hubbard shell moments (per corrected site; Tr N in electrons; μ in μ_B) ---
  shell 0 (Cr): Tr N=4.5505  μ_S=(+3.8831, +0.8652, +0.2354)  μ_L=(-0.0003, +0.0001, -0.0008)  μ=(+3.8828, +0.8653, +0.2346)
  shell 1 (Cr): Tr N=4.7430  μ_S=(+4.1330, +0.9208, +0.2514)  μ_L=(-0.0042, -0.0020, +0.0005)  μ=(+4.1288, +0.9188, +0.2519)
  shell 2 (Cr): Tr N=4.5505  μ_S=(+3.8830, +0.8652, +0.2354)  μ_L=(-0.0003, +0.0001, -0.0008)  μ=(+3.8827, +0.8653, +0.2346)
  shell 3 (Cr): Tr N=4.7430  μ_S=(+4.1331, +0.9208, +0.2514)  μ_L=(-0.0042, -0.0020, +0.0005)  μ=(+4.1289, +0.9188, +0.2519)
  shell 4 (Cr): Tr N=4.5505  μ_S=(+3.8831, +0.8652, +0.2354)  μ_L=(-0.0003, +0.0001, -0.0008)  μ=(+3.8828, +0.8653, +0.2346)
  (the other shells' lines are left out)



Our DFT code, high-frequency dielectric tensor by linear response in HSE06, polymorph S11, and the hybrid's share of exact exchange
  5.167   -0.652    0.121
 -0.652    6.160    0.206
  0.121    0.206    3.576
3 / trace = 3 / 14.903 = 0.201
Our DFT code warned that the k-mesh looks too coarse for this response.

On the structure relaxed in r2SCAN+EpsX+D4, polymorph S11 (60 atoms, P2_1/m, 23.812 Å³ an atom). The gaps are between the points of a coarse k-mesh, and so are upper limits
method and order              E (eV)         gap (eV)  net moment (μB)  moments (μB)
r2SCAN+EpsX+D4, lowest order  -156074.75912  1.608     48.0             Cr |m| 3.57 to 3.64
HSE06+D4, lowest order        -155753.44166  1.018     48.0             Cr |m| 3.55 to 3.61

The lowest order's own cell after that relaxation, and its moments over 0.3 μB, polymorph S11
a =   8.3119   0.0590  -0.1252  (Å; length 8.313)
b =   3.4518   9.8466   0.3829  (Å; length 10.441)
c =   3.1586   4.7198  17.6607  (Å; length 18.551)
element  fractional position   moment (μB)
Cr       0.0518 0.7356 0.2549  +3.57
Cr       0.2546 0.4754 0.9785  +3.64
Cr       0.6558 0.5455 0.7401  +3.57
Cr       0.4531 0.8057 0.0165  +3.64
Cr       0.3852 0.4023 0.2549  +3.57
Cr       0.5879 0.1421 0.9784  +3.64
Cr       0.9891 0.2122 0.7401  +3.57
Cr       0.7864 0.4723 0.0165  +3.64
Cr       0.7185 0.0690 0.2549  +3.57
Cr       0.9212 0.8088 0.9784  +3.64
Cr       0.3225 0.8788 0.7401  +3.57
Cr       0.1197 0.1390 0.0165  +3.64

Starting structure, polymorph S12, as r²SCAN+rVV10 relaxed it
atoms  volume (Å³ an atom)
20     23.974

Our DFT code, linear response in r²SCAN+U, polymorph S12, in a first state, with U in = Cr 4.0 eV, cell repeated 2×1×1
Crystal: 40 atoms, lattice volume = 958.961 Å³
Cr (atom 4 and its equivalents): n₀ = 4.5612, χ₀ = -0.1392 eV⁻¹, χ = -0.1004 eV⁻¹, U = 2.776 eV
Cr (atom 5 and its equivalents): n₀ = 4.5645, χ₀ = -0.1403 eV⁻¹, χ = -0.1007 eV⁻¹, U = 2.806 eV
Cr (atom 6 and its equivalents): n₀ = 4.7869, χ₀ = -0.2616 eV⁻¹, χ = -0.1218 eV⁻¹, U = 4.293 eV
Cr (atom 7 and its equivalents): n₀ = 4.7582, χ₀ = -0.2634 eV⁻¹, χ = -0.1239 eV⁻¹, U = 4.178 eV

Our DFT code, linear response in r²SCAN+U, polymorph S12, in the lowest state of the search below, with U in = Cr 3.51 eV, cell repeated 2×1×1
Crystal: 40 atoms, lattice volume = 958.961 Å³
Cr (atom 4 and its equivalents): n₀ = 4.5751, χ₀ = -0.1434 eV⁻¹, χ = -0.1024 eV⁻¹, U = 2.792 eV
Cr (atom 5 and its equivalents): n₀ = 4.5782, χ₀ = -0.1445 eV⁻¹, χ = -0.1027 eV⁻¹, U = 2.820 eV
Cr (atom 6 and its equivalents): n₀ = 4.7872, χ₀ = -0.2745 eV⁻¹, χ = -0.1248 eV⁻¹, U = 4.274 eV
Cr (atom 7 and its equivalents): n₀ = 4.7603, χ₀ = -0.2760 eV⁻¹, χ = -0.1267 eV⁻¹, U = 4.172 eV

U by element, polymorph S12. The U used comes from the state before the last search, as the mean over that element's sites, and the last column is how far it moves when recalculated in that search's lowest state
element  U used (eV)  from             change (eV)
Cr       3.51         linear response  0.0

Occupation-matrix control in r²SCAN+U, polymorph S12, Cr with 4 electrons: 9 of 9 starts converged (the shell has 5 high-spin fillings), and the lowest 9 are listed
start                     above lowest (eV an ion)  gap (eV)  moments (μB)
↑ z2 xz yz xy, ↓ none     0.0000                    1.06      Cr |m| 3.61 to 3.66 As -0.11,-0.09
↑ z2 xz x2-y2 xy, ↓ none  0.0000                    1.06      Cr |m| 3.61 to 3.66 As -0.11,-0.09
↑ z2 yz x2-y2 xy, ↓ none  0.0000                    1.06      Cr |m| 3.61 to 3.66 As -0.11,-0.09
↑ z2 xz yz x2-y2, ↓ none  0.0000                    1.06      Cr |m| 3.61 to 3.66 As -0.11,-0.09
↑ xz yz x2-y2 xy, ↓ none  0.4323                    0.57      Cr |m| 3.55 to 3.67 As -0.11,-0.09
↑ xz yz xy, ↓ xy          1.2376                    0.00      Cr |m| 1.80 to 2.06
↑ xz yz xy, ↓ yz          1.2460                    0.33      Cr |m| 1.74 to 1.83
↑ xz xy, ↓ xz xy          1.6108                    0.75      Cr |m| 0.00 to 0.16
↑ yz xy, ↓ yz xy          1.6337                    1.05      Cr |m| 0.00 to 0.01

Our DFT code, U-ramping in r²SCAN+U, polymorph S12 (some columns)
ramp step   1: up U = 0.0000 eV  F+E_penalty+E_count = -52031.48398186 eV  (n_scf = 39, accepted)
ramp step   2: up U = 0.2500 eV  F+E_penalty+E_count = -52031.11665851 eV  (n_scf = 12, accepted)
ramp step   3: up U = 0.5000 eV  F+E_penalty+E_count = -52030.75482980 eV  (n_scf = 12, accepted)
ramp step   4: up U = 1.0000 eV  F+E_penalty+E_count = -52030.04720983 eV  (n_scf = 13, accepted)
ramp step   5: up U = 1.5000 eV  F+E_penalty+E_count = -52029.36030128 eV  (n_scf = 13, accepted)
ramp step   6: up U = 2.2500 eV  F+E_penalty+E_count = -52028.36714347 eV  (n_scf = 13, accepted)
ramp step   7: up U = 3.0000 eV  F+E_penalty+E_count = -52027.41651908 eV  (n_scf = 13, accepted)
ramp step   8: up U = 3.5100 eV  F+E_penalty+E_count = -52026.79322644 eV  (n_scf = 13, accepted)

The routes to the ground state at that U, polymorph S12. Each is named for its start, which the run is free to leave. The fillings tried have the nominal charge's count of electrons, or one within an electron of it. Where none of them beat the state that the search began with, an element's lowest filling is that state's
route                          E (eV)        gap (eV)  moments (μB)
lowest of all                  -52026.79323  1.059     Cr +3.61,+3.62,+3.66,+3.63 As -0.11,-0.09
each element's lowest filling  -52026.79323  1.059     Cr +3.61,+3.62,+3.66,+3.63 As -0.11,-0.09
Our code's search              -52026.79323  1.059     Cr +3.61,+3.62,+3.66,+3.63 As -0.11,-0.09
U-ramping                      -52026.79323  1.059     Cr +3.61,+3.62,+3.66,+3.63 As -0.11,-0.09

Unlike fillings after relaxation of the cell and atoms in r²SCAN+U+D4, polymorph S12. The spin orders are calculated on filling 1
state      atoms  volume (Å³ an atom)  space group  E (eV)        gap (eV)  moments (μB)
filling 1  20     24.914               Cm           -52028.80231  0.76      Cr +3.64,+3.65,+3.78,+3.73 As -0.14,-0.13
filling 2  20     24.695               P1           -52026.33202  0.794     Cr +1.80,+1.81,+3.77,+3.72 As -0.14,-0.13

The same in HSE06+D4, polymorph S12
state      E (eV)        gap (eV)  moments (μB)
filling 1  -51917.3897   1.212     Cr +3.60,+3.61,+3.66,+3.62
filling 2  -51914.88756  1.2       Cr +1.82,+1.82,+3.66,+3.61

The primitive cell to which the supercells and wavevectors below refer, and its spins, polymorph S12
a =   0.0002  -3.6996   0.0000  (Å; length 3.700)
b = -10.7106  -1.8493   0.0119  (Å; length 10.869)
c =   4.9731  -0.0002 -12.5802  (Å; length 13.528)
element  fractional position   moment (μB)
Cr       0.3635 0.2715 0.1744  +3.64
Cr       0.0439 0.9112 0.1663  +3.65
Cr       0.1426 0.7140 0.7137  +3.78
Cr       0.4626 0.0739 0.6446  +3.73

Collinear spin orders in r²SCAN+U, polymorph S12: the lowest 14 of 30, each against parallel spins in its own supercell (rows of the matrix on the primitive cell)
supercell    spins         above parallel (meV a primitive cell)  gap (eV)
100/010/003  uuuuuudddduu  0.223                                  0.72
100/010/002  uudddduu      0.334                                  0.72
100/010/001  uudd          0.357                                  0.72
100/010/003  uuuuuuuuduuu  0.856                                  0.72
100/020/001  ududdudu      1.032                                  0.75
100/011/002  ududdudu      1.096                                  0.75
100/020/001  udduduud      1.462                                  0.75
100/010/001  uduu          2.049                                  0.72
100/010/002  udddduuu      2.101                                  0.73
100/020/001  uuuddddu      2.438                                  0.75
100/020/001  uududdud      2.559                                  0.75
100/010/001  uddd          2.594                                  0.72
100/020/001  uduududd      155.484                                0.42
100/010/001  uudu          156.068                                0.42

The order that is called the lowest from here on, polymorph S12
uuuu in 100/010/001

Heisenberg fit, E = −Σ J s·s′ over pairs of unit spins within 7.0 Å, polymorph S12: 30 orders, rms energy 158.158 meV, rms miss of an order that is left out 20.633 meV
pair   distance (Å)  pairs a cell  J (meV)         error (meV)
Cr–Cr  3.70–3.70     4             21.002          0.862
Cr–Cr  4.24–4.25     2             2.001           2.146
Cr–Cr  4.67–4.67     2             38.289          1.682
Cr–Cr  5.69–5.69     1             5.298           2.616
Cr–Cr  6.33–6.33     2             0.096           1.276
Cr–Cr  6.57–6.57     1             not determined
Cr–Cr  6.68–6.68     1             not determined
Cr–Cr  6.74–6.74     2             not determined
Cr–Cr  6.79–6.79     2             -1.213          1.190
Cr–Cr  6.89–6.89     1             not determined

Our DFT code, HSE06, polymorph S12, the lowest order, run in supercell 100/010/003
Crystal: 60 atoms, lattice volume = 1494.835 Å³
Magnetization: 48.0000 μB (276.0000 up, 228.0000 down)
Absolute magnetization: 51.8191 μB (∫|ρ↑−ρ↓|, with the PAW one-centre terms)
E sigma→0 (E₀):  -155739.355895 eV

Our DFT code, HSE06, polymorph S12, a rival (uuuuuudddduu in 100/010/003), run in supercell 100/010/003
Crystal: 60 atoms, lattice volume = 1494.835 Å³
Magnetization: 16.0000 μB (260.0000 up, 244.0000 down)
Absolute magnetization: 51.8036 μB (∫|ρ↑−ρ↓|, with the PAW one-centre terms)
E sigma→0 (E₀):  -155739.356239 eV

That rival above the lowest order, polymorph S12. It is the closest among the orders that fit one supercell with the lowest, kept their moments before the hybrid and differ from it in the fitted pairs' alignments. The hybrid's difference is rounded to a hundredth of a meV
functional  meV a primitive cell
r²SCAN+U    0.223
HSE06       -0.110

Classical Monte Carlo on the fitted couplings, without anisotropy, polymorph S12. Those that aren't determined keep the damped fit's own values. The order parameter m is the root of the spins' share in their strongest wavevector, and the other columns are the largest cell's. χ is from the net moment's mean square with nothing subtracted, so in a cell with a net moment it grows with the cell
T (K)  m, 320 spins  m, 1344 spins  m, 4224 spins  C (k_B a spin)  χ (μB/T a spin)  net moment / saturation  wavevector
15     0.846         0.831          0.840          0.89            608              0.839                    0 0 0
19.9   0.814         0.768          0.813          1.14            428              0.811                    0 0 0
24.6   0.738         0.741          0.755          0.86            298              0.752                    0 0 0
32.7   0.642         0.549          0.653          1.18            167              0.647                    0 0 0
43.4   0.608         0.476          0.549          1.20            87.3             0.539                    0 0 0
53.6   0.517         0.388          0.343          1.12            21.8             0.293                    0 0 0
71.2   0.486         0.332          0.273          1.40            2.8              0.111                    0 0.125 0
88     0.455         0.304          0.205          0.90            1.29             0.086                    0 0 0.167
117    0.414         0.259          0.164          1.24            0.49             0.062                    0 0 0.333

Peaks in that Monte Carlo, polymorph S12
spins  peak of m's variance (K)  maximum of smoothed C (K)  its height (k_B a spin)
320    39.82                     82                         1.16
1344   34.05                     76.4                       1.15
4224   47.31                     71.2                       1.25
peak of m's variance for 8 sets of couplings drawn from the fit's errors, each cooled through half as many temperatures, 320 spins (K): 131.64, 76.57, 117.67, 21.18, 67.38, 61.63, 90.12, 68.57
their standard deviation (K): 34.4
m at the lowest temperature (2 K), from the smallest cell to the largest: 0.982, 0.978, 0.982
the largest cell's strongest wavevector at the 27 temperatures below the peak: 0 0 0 at 27
its highest m there: 0.982

The lowest order after its own relaxation in r²SCAN+U+D4, polymorph S12
state         atoms  volume (Å³ an atom)  space group  E (eV)        gap (eV)  moments (μB)
lowest order  20     24.914               Cm           -52028.80231  0.76      Cr +3.64,+3.65,+3.78,+3.73 As -0.14,-0.13


Our DFT code, the lowest of the runs with spin–orbit coupling, polymorph S12. Fully relativistic potentials give this energy a zero of its own.
  R²SCAN+U gives a shell that isn't half full too little orbital moment, in an f shell by several times, so its orbital and total
  moments here are unreliable
Magnetization: |M| = 15.9995 μB,  M = (-0.0624, +15.9994, -0.0160) μB
E sigma→0 (E₀):  -51982.687418 eV
--- Hubbard shell moments (per corrected site; Tr N in electrons; μ in μ_B) ---
  shell 0 (Cr): Tr N=4.5514  μ_S=(-0.0155, +3.9644, -0.0040)  μ_L=(+0.0000, -0.0009, +0.0000)  μ=(-0.0154, +3.9635, -0.0039)
  shell 1 (Cr): Tr N=4.5515  μ_S=(-0.0155, +3.9709, -0.0040)  μ_L=(+0.0000, -0.0007, +0.0000)  μ=(-0.0154, +3.9702, -0.0039)
  shell 2 (Cr): Tr N=4.7774  μ_S=(-0.0165, +4.2180, -0.0042)  μ_L=(+0.0000, -0.0003, +0.0000)  μ=(-0.0164, +4.2177, -0.0042)
  shell 3 (Cr): Tr N=4.7402  μ_S=(-0.0162, +4.1544, -0.0042)  μ_L=(+0.0000, -0.0005, +0.0000)  μ=(-0.0162, +4.1539, -0.0041)



Our DFT code, high-frequency dielectric tensor by linear response in HSE06, polymorph S12, and the hybrid's share of exact exchange
  4.351   -0.004   -0.162
 -0.004    6.216   -0.001
 -0.162   -0.001    3.399
3 / trace = 3 / 13.966 = 0.215
Our DFT code warned that the k-mesh looks too coarse for this response.

On the structure relaxed in r2SCAN+EpsX+D4, polymorph S12 (20 atoms, Cm, 24.19 Å³ an atom). The gaps are between the points of a coarse k-mesh, and so are upper limits
method and order              E (eV)        gap (eV)  net moment (μB)  moments (μB)
r2SCAN+EpsX+D4, lowest order  -52024.16673  1.978     16.0             Cr +3.60,+3.60,+3.60,+3.57
HSE06+D4, lowest order        -51917.55011  1.289     16.0             Cr +3.57,+3.58,+3.56,+3.53

The lowest order's own cell after that relaxation, and its moments over 0.3 μB, polymorph S12
a =   0.0000  -3.6860  -0.0001  (Å; length 3.686)
b = -10.5065  -1.8429   0.0122  (Å; length 10.667)
c =   4.8788  -0.0003 -12.4984  (Å; length 13.417)
element  fractional position   moment (μB)
Cr       0.3624 0.2742 0.1769  +3.60
Cr       0.0421 0.9147 0.1661  +3.60
Cr       0.1426 0.7137 0.7097  +3.60
Cr       0.4653 0.0682 0.6490  +3.57

Starting structure, polymorph S13, as r²SCAN+rVV10 relaxed it
atoms  volume (Å³ an atom)
20     24.007

Our DFT code, linear response in r²SCAN+U, polymorph S13, in a first state, with U in = Cr 4.0 eV, cell repeated 2×1×1
Crystal: 40 atoms, lattice volume = 960.282 Å³
Cr (atom 4 and its equivalents): n₀ = 4.7903, χ₀ = -0.2552 eV⁻¹, χ = -0.1201 eV⁻¹, U = 4.325 eV
Cr (atom 5 and its equivalents): n₀ = 4.5631, χ₀ = -0.1390 eV⁻¹, χ = -0.1002 eV⁻¹, U = 2.787 eV
Cr (atom 6 and its equivalents): n₀ = 4.5541, χ₀ = -0.1391 eV⁻¹, χ = -0.1005 eV⁻¹, U = 2.768 eV
Cr (atom 7 and its equivalents): n₀ = 4.7641, χ₀ = -0.2593 eV⁻¹, χ = -0.1226 eV⁻¹, U = 4.217 eV

Our DFT code, linear response in r²SCAN+U, polymorph S13, in the lowest state of the search below, with U in = Cr 3.52 eV, cell repeated 2×1×1
Crystal: 40 atoms, lattice volume = 960.282 Å³
Cr (atom 4 and its equivalents): n₀ = 4.7896, χ₀ = -0.2681 eV⁻¹, χ = -0.1232 eV⁻¹, U = 4.306 eV
Cr (atom 5 and its equivalents): n₀ = 4.5766, χ₀ = -0.1430 eV⁻¹, χ = -0.1021 eV⁻¹, U = 2.801 eV
Cr (atom 6 and its equivalents): n₀ = 4.5681, χ₀ = -0.1435 eV⁻¹, χ = -0.1025 eV⁻¹, U = 2.785 eV
Cr (atom 7 and its equivalents): n₀ = 4.7659, χ₀ = -0.2716 eV⁻¹, χ = -0.1254 eV⁻¹, U = 4.211 eV

U by element, polymorph S13. The U used comes from the state before the last search, as the mean over that element's sites, and the last column is how far it moves when recalculated in that search's lowest state
element  U used (eV)  from             change (eV)
Cr       3.52         linear response  0.01

Occupation-matrix control in r²SCAN+U, polymorph S13, Cr with 4 electrons: 9 of 9 starts converged (the shell has 5 high-spin fillings), and the lowest 9 are listed
start                     above lowest (eV an ion)  gap (eV)  moments (μB)
↑ z2 xz yz xy, ↓ none     0.0000                    0.95      Cr |m| 3.61 to 3.68 As -0.10,-0.11
↑ z2 xz x2-y2 xy, ↓ none  0.0000                    0.95      Cr |m| 3.61 to 3.68 As -0.10,-0.11
↑ z2 yz x2-y2 xy, ↓ none  0.0000                    0.95      Cr |m| 3.61 to 3.68 As -0.10,-0.11
↑ xz yz x2-y2 xy, ↓ none  0.3724                    0.51      Cr |m| 3.55 to 3.68 As -0.09,-0.12
↑ xz yz xy, ↓ xz          0.6054                    0.95      Cr |m| 1.80 to 3.68 As -0.10,-0.11
↑ z2 xz yz x2-y2, ↓ none  0.6211                    0.03      Cr |m| 3.50 to 3.67 As -0.10,-0.11
↑ xz yz xy, ↓ xy          1.2399                    0.00      Cr |m| 1.80 to 2.03
↑ xz xy, ↓ xz xy          1.6033                    0.71      Cr |m| 0.00 to 0.20
↑ yz xy, ↓ yz xy          1.6240                    0.88      Cr |m| 0.00 to 0.01

Our DFT code, U-ramping in r²SCAN+U, polymorph S13 (some columns)
ramp step   1: up U = 0.0000 eV  F+E_penalty+E_count = -52031.43108175 eV  (n_scf = 37, accepted)
ramp step   2: up U = 0.2500 eV  F+E_penalty+E_count = -52031.06645513 eV  (n_scf = 12, accepted)
ramp step   3: up U = 0.5000 eV  F+E_penalty+E_count = -52030.70741825 eV  (n_scf = 12, accepted)
ramp step   4: up U = 1.0000 eV  F+E_penalty+E_count = -52030.00564031 eV  (n_scf = 13, accepted)
ramp step   5: up U = 1.5000 eV  F+E_penalty+E_count = -52029.32487424 eV  (n_scf = 13, accepted)
ramp step   6: up U = 2.2500 eV  F+E_penalty+E_count = -52028.34138965 eV  (n_scf = 13, accepted)
ramp step   7: up U = 3.0000 eV  F+E_penalty+E_count = -52027.40087125 eV  (n_scf = 13, accepted)
ramp step   8: up U = 3.5200 eV  F+E_penalty+E_count = -52026.77274391 eV  (n_scf = 13, accepted)

The routes to the ground state at that U, polymorph S13. Each is named for its start, which the run is free to leave. The fillings tried have the nominal charge's count of electrons, or one within an electron of it. Where none of them beat the state that the search began with, an element's lowest filling is that state's
route                          E (eV)        gap (eV)  moments (μB)
lowest of all                  -52026.77977  0.961     Cr +3.67,-3.61,-3.61,+3.64 As -0.10,-0.11
each element's lowest filling  -52026.77421  0.952     Cr +3.68,+3.61,+3.62,+3.64 As -0.10,-0.11
Our code's search              -52026.77977  0.961     Cr +3.67,-3.61,-3.61,+3.64 As -0.10,-0.11
U-ramping                      -52026.77274  0.95      Cr +3.68,-3.61,+3.62,+3.64 As -0.10,-0.11

Unlike fillings after relaxation of the cell and atoms in r²SCAN+U+D4, polymorph S13. The spin orders are calculated on filling 1
state      atoms  volume (Å³ an atom)  space group  E (eV)        gap (eV)  moments (μB)
filling 1  20     24.801               Pm           -52028.80121  0.555     Cr +3.81,+3.64,+3.65,+3.75 As -0.14,-0.15
filling 2  20     24.018               Pm           -52023.71739  0.0       Cr +2.18,+1.81,+1.82,+2.11

The same in HSE06+D4, polymorph S13
state      E (eV)        gap (eV)  moments (μB)
filling 1  -51917.37737  1.079     Cr +3.69,+3.60,+3.61,+3.64 As -0.09,-0.10
filling 2  -51915.0125   1.117     Cr +3.47,+1.83,+1.84,+3.47

The primitive cell to which the supercells and wavevectors below refer, and its spins, polymorph S13
a =  -0.0001  -3.7041   0.0002  (Å; length 3.704)
b =  -7.6734  -0.0001   0.0542  (Å; length 7.674)
c =   0.9191   0.0008 -17.4581  (Å; length 17.482)
element  fractional position   moment (μB)
Cr       0.4997 0.9578 0.9357  +3.81
Cr       0.4999 0.3958 0.5879  +3.64
Cr       0.9993 0.1622 0.7648  +3.65
Cr       0.9992 0.5434 0.0923  +3.75

Collinear spin orders in r²SCAN+U, polymorph S13: the lowest 14 of 52, each against parallel spins in its own supercell (rows of the matrix on the primitive cell)
supercell    spins         above parallel (meV a primitive cell)  gap (eV)
100/020/001  uuuudddd      -5.461                                 0.74
100/011/002  uuuddddu      -5.354                                 0.74
100/011/002  ududdudu      -3.800                                 0.74
100/020/001  uduududd      -3.728                                 0.74
100/010/001  uddu          -2.549                                 0.57
100/011/002  udddduuu      -2.530                                 0.73
100/020/001  udduduud      -2.435                                 0.73
100/010/001  uudu          -0.728                                 0.57
100/020/001  uududdud      -0.050                                 0.73
100/011/002  uudddduu      0.045                                  0.73
100/010/001  uduu          2.840                                  0.58
101/011/003  uuuuddduuuud  161.453                                0.36
101/011/003  uduududuudud  162.287                                0.36
101/011/003  uududuuuuddd  163.045                                0.35

The order that is called the lowest from here on, polymorph S13
uuuudddd in 100/020/001

Heisenberg fit, E = −Σ J s·s′ over pairs of unit spins within 9.5 Å, polymorph S13: 52 orders, rms energy 189.950 meV, rms miss of an order that is left out 10.118 meV
pair   distance (Å)  pairs a cell  J (meV)         error (meV)
Cr–Cr  3.70–3.70     4             18.826          0.346
Cr–Cr  3.92–3.92     2             -0.091          0.905
Cr–Cr  4.11–4.11     2             0.450           0.950
Cr–Cr  4.70–4.70     2             48.730          0.969
Cr–Cr  5.44–5.45     2             -0.141          0.885
Cr–Cr  6.27–6.27     1             -0.331          1.051
Cr–Cr  6.54–6.54     2             -0.731          0.720
Cr–Cr  6.65–6.66     2             0.180           0.799
Cr–Cr  6.74–6.74     2             0.544           0.782
Cr–Cr  6.89–6.89     2             0.230           0.768
Cr–Cr  7.04–7.04     2             -2.309          0.820
Cr–Cr  7.12–7.12     1             0.522           1.003
Cr–Cr  7.24–7.24     1             -0.061          0.932
Cr–Cr  7.28–7.29     2             0.104           0.596
Cr–Cr  7.41–7.41     4             3.470           0.445
Cr–Cr  7.55–7.56     2             -0.079          0.662
Cr–Cr  7.65–7.67     5             -0.950          0.269
Cr–Cr  8.03–8.03     2             0.032           0.513
Cr–Cr  8.13–8.13     2             0.160           0.492
Cr–Cr  8.50–8.52     10            0.275           0.143
Cr–Cr  8.53–8.54     2             not determined
Cr–Cr  8.65–8.66     2             not determined
Cr–Cr  9.00–9.02     3             not determined
Cr–Cr  9.02–9.02     1             not determined

Our DFT code, HSE06, polymorph S13, the lowest order, run in supercell 100/020/001
Crystal: 40 atoms, lattice volume = 992.045 Å³
Magnetization: 0.0000 μB (168.0000 up, 168.0000 down)
Absolute magnetization: 34.4576 μB (∫|ρ↑−ρ↓|, with the PAW one-centre terms)
E sigma→0 (E₀):  -103826.153418 eV

Our DFT code, HSE06, polymorph S13, a rival (uduududd in 100/020/001), run in supercell 100/020/001
Crystal: 40 atoms, lattice volume = 992.045 Å³
Magnetization: 0.0000 μB (168.0000 up, 168.0000 down)
Absolute magnetization: 34.4424 μB (∫|ρ↑−ρ↓|, with the PAW one-centre terms)
E sigma→0 (E₀):  -103826.159480 eV

That rival above the lowest order, polymorph S13. It is the closest among the orders that fit one supercell with the lowest, kept their moments before the hybrid and differ from it in the fitted pairs' alignments. The hybrid's difference is rounded to a hundredth of a meV
functional  meV a primitive cell
r²SCAN+U    1.734
HSE06       -3.030
other orders that lie below that rival in r²SCAN+U and weren't run in HSE06: 2, the nearest within 0.107 meV of the lowest

Classical Monte Carlo on the fitted couplings, without anisotropy, polymorph S13. Those that aren't determined keep the damped fit's own values. The order parameter m is the root of the spins' share in their strongest wavevector, and the other columns are the largest cell's. χ is from the net moment's mean square with nothing subtracted, so in a cell with a net moment it grows with the cell
T (K)  m, 320 spins  m, 1344 spins  m, 3200 spins  C (k_B a spin)  χ (μB/T a spin)  net moment / saturation  wavevector
14.7   0.883         0.865          0.902          1.05            0.25             0.017                    0 0.5 0.5
19.5   0.877         0.836          0.868          1.13            0.225            0.019                    0 0.5 0.5
24.1   0.755         0.824          0.827          0.92            0.262            0.023                    0 0.5 0.5
31.9   0.724         0.670          0.745          1.03            0.279            0.028                    0 0.5 0.5
42.4   0.712         0.584          0.623          0.90            0.221            0.029                    0 0.5 0.5
52.4   0.635         0.478          0.525          1.21            0.276            0.035                    0 0.5 0.25
69.5   0.591         0.498          0.416          1.14            0.215            0.036                    0 0.5 0.5
86     0.489         0.378          0.331          1.23            0.22             0.040                    0 0.5 0.5
114    0.447         0.297          0.243          1.21            0.135            0.037                    0 0.5 0.25

Peaks in that Monte Carlo, polymorph S13
spins  peak of m's variance (K)  maximum of smoothed C (K)  its height (k_B a spin)
320    49.95                     99.1                       1.23
1344   70.24                     50                         1.18
3200   48.74                     56.2                       1.21
peak of m's variance for 8 sets of couplings drawn from the fit's errors, each cooled through half as many temperatures, 320 spins (K): 52.17, 50.35, 69.84, 63.29, 22.19, 71.36, 69.54, 54.52
their standard deviation (K): 16.27
m at the lowest temperature (2 K), from the smallest cell to the largest: 0.987, 0.987, 0.988
the largest cell's strongest wavevector at the 24 temperatures below the peak: 0 0.5 0.5 at 24
its highest m there: 0.988

The lowest order after its own relaxation in r²SCAN+U+D4, polymorph S13. A supercell has its own k-mesh, so this energy doesn't compare with the primitive cell's
state         atoms  volume (Å³ an atom)  space group  E (eV)         gap (eV)  moments (μB)
lowest order  40     24.856               Pm           -104057.62908  0.795     Cr +3.81,+3.64,+3.65,+3.75,-3.81,-3.64,-3.65,-3.75 As -0.14,-0.15,+0.14,+0.15

